# Excerpts of the DFT runs: BaZn3Au5

Calculated with VASP (r²SCAN+rVV10).

BaZn3Au5 is treated as an alloy, with no charges.

VASP, the last line of OSZICAR for every state that had DFT:
polymorph S248, state S248, 18 atoms: 1 F= -.60758533E+03 E0= -.60757312E+03  d E =-.244107E-01
    E0 / atoms = -607.57312 / 18 = -33.75406 eV
polymorph F1, state F3-1, 54 atoms: 1 F= -.18223950E+04 E0= -.18223571E+04  d E =-.758354E-01
    E0 / atoms = -1822.35710 / 54 = -33.74735 eV
polymorph F1, state F1-1, 18 atoms: 1 F= -.60746504E+03 E0= -.60745109E+03  d E =-.278908E-01
    E0 / atoms = -607.45109 / 18 = -33.74728 eV
polymorph F1, state F1-4, 36 atoms: 1 F= -.12147831E+04 E0= -.12147538E+04  d E =-.586182E-01
    E0 / atoms = -1214.75380 / 36 = -33.74316 eV
polymorph F1, state F1-16, 36 atoms: 1 F= -.12147361E+04 E0= -.12147064E+04  d E =-.593813E-01
    E0 / atoms = -1214.70640 / 36 = -33.74184 eV
polymorph F1, state F1-73, 36 atoms: 1 F= -.12145681E+04 E0= -.12145369E+04  d E =-.623497E-01
    E0 / atoms = -1214.53690 / 36 = -33.73714 eV
polymorph F1, state F1-288, 36 atoms: 1 F= -.12144384E+04 E0= -.12144050E+04  d E =-.667489E-01
    E0 / atoms = -1214.40500 / 36 = -33.73347 eV
polymorph S528, state S528, 36 atoms: 1 F= -.12143664E+04 E0= -.12143322E+04  d E =-.684719E-01
    E0 / atoms = -1214.33220 / 36 = -33.73145 eV
polymorph F1, state F1-725, 36 atoms: 1 F= -.12142219E+04 E0= -.12141940E+04  d E =-.558561E-01
    E0 / atoms = -1214.19400 / 36 = -33.72761 eV
polymorph F1, state F1-SQS, 36 atoms: 1 F= -.12130733E+04 E0= -.12130464E+04  d E =-.536085E-01
    E0 / atoms = -1213.04640 / 36 = -33.69573 eV
The same for the competing phases that are in no reaction up to 1200 K:
Au5Ba, 6 atoms: 1 F= -.27728348E+03 E0= -.27728091E+03  d E =-.515663E-02
    E0 / atoms = -277.28091 / 6 = -46.21348 eV
Zn (a lone atom), 1 atom: 1 F= -.68214207E+01 E0= -.68214207E+01  d E =-.700924E-14
    E0 / atoms = -6.82142 / 1 = -6.82142 eV

VASP's OSZICAR for state S248:
       N       E                     dE             d eps       ncg     rms          rms(c)
DAV:   1    -0.608255420010E+03   -0.60826E+03   -0.89973E+00 31608   0.472E+01    0.515E+00
DAV:   2    -0.607540684433E+03    0.71474E+00   -0.30201E+00 31768   0.496E+01    0.865E+00
DAV:   3    -0.607615069044E+03   -0.74385E-01   -0.10170E+00 37784   0.928E+00    0.838E+00
DAV:   4    -0.607616545462E+03   -0.14764E-02   -0.69490E-02 32832   0.486E+00    0.646E+00
DAV:   5    -0.607603472267E+03    0.13073E-01   -0.21902E-01 33032   0.137E+01    0.276E+00
DAV:   6    -0.607593480353E+03    0.99919E-02   -0.50571E-02 33320   0.776E+00    0.190E+00
DAV:   7    -0.607586948724E+03    0.65316E-02   -0.20331E-02 33592   0.252E+00    0.109E+00
DAV:   8    -0.607586438429E+03    0.51030E-03   -0.64734E-03 35928   0.185E+00    0.815E-01
DAV:   9    -0.607585603834E+03    0.83459E-03   -0.25381E-03 33688   0.822E-01    0.574E-01
DAV:  10    -0.607585248633E+03    0.35520E-03   -0.23392E-03 34776   0.593E-01    0.210E-01
DAV:  11    -0.607585288948E+03   -0.40315E-04   -0.48192E-04 36456   0.270E-01    0.121E-01
DAV:  12    -0.607585306906E+03   -0.17958E-04   -0.12559E-04 32440   0.167E-01    0.542E-02
DAV:  13    -0.607585324529E+03   -0.17622E-04   -0.42162E-05 22536   0.934E-02    0.202E-02
DAV:  14    -0.607585327389E+03   -0.28604E-05   -0.85488E-06 14384   0.478E-02
   1 F= -.60758533E+03 E0= -.60757312E+03  d E =-.244107E-01

VASP's OUTCAR for state S248, positions and forces, with the atoms in the order Zn Zn Zn Zn Zn Zn Ba Ba Au Au Au Au Au Au Au Au Au Au:
 POSITION                                       TOTAL-FORCE (eV/Angst)
 -----------------------------------------------------------------------------------
      4.31754      5.54494      3.59037        -0.012121      0.023817     -0.005434
      0.37760      0.51964      0.95863         0.013912      0.051216      0.016488
      5.76121      7.99796      8.14536         0.003637      0.002347     -0.025137
      2.97909      7.87698      8.02517        -0.014690     -0.009547     -0.012736
      2.80374      4.38731      5.74035         0.015234      0.007376      0.029214
      3.88582      2.94170      3.89520         0.002979     -0.037732     -0.031746
      2.97356      2.90610      0.15270         0.014527      0.015423      0.005624
      1.60536      7.99687      4.68508         0.005556     -0.010999     -0.017860
      4.00533      0.65782      2.83311         0.007721      0.040859      0.011204
      1.89881      4.50555      3.29541         0.008022      0.004157     -0.055364
      5.61225      4.25989      5.46399         0.000447     -0.014230      0.024716
      5.65096      5.34504      1.28720        -0.008042     -0.021670     -0.020669
      5.71695      2.72789      2.03830        -0.020493     -0.042686      0.014687
      3.99487      2.07490      6.37347        -0.006982     -0.003546     -0.001621
      1.33443      2.83397      7.44632         0.008911     -0.013778      0.018357
      2.93010      6.33290      1.34545        -0.017612     -0.005701      0.037317
      1.50757      5.79125      7.46173         0.008618      0.003921      0.041677
      4.29854      6.58767      6.22771        -0.009625      0.010773     -0.028716
 -----------------------------------------------------------------------------------
    total drift:                                0.008631     -0.007261     -0.002053
